# Thermal conductivity of the lattice: Cs15Na3Nb2V2AsPO24, polymorph S321

The nominal charges in Cs15Na3Nb2V2AsPO24 are Cs +1, Na +1, Nb +5, V +5, As +5, P +5 and O -2.

Thermal conductivity of the lattice of polymorph S321, from three-phonon and isotope scattering in the learned potential (phono3py, relaxation times, with the terms between branches)
| T (K) | Mean over directions (W/(m K)) | Share from coherence between branches |
| --- | --- | --- |
| 100 | 0.336 | 60% |
| 200 | 0.337 | 77% |
| 300 | 0.349 | 83% |
| 600 | 0.370 | 90% |
| 900 | 0.381 | 93% |

At 300 K, in W/(m K)
| Mean | Error bar | Along a | Along b | Along c | Mean with 30 nm grains |
| --- | --- | --- | --- | --- | --- |
| 0.35 | ±0.03 | 0.337 | 0.341 | 0.366 | 0.345 |

Sources of the error bar of S321, added in quadrature
| Source | Arithmetic | Change (W/(m K)) |
| --- | --- | --- |
| Mesh, carried on to an endless one | (0.349 − 0.336)/(∛(90/32) − 1) | 0.032 |
| Range of the constants | 0.335 − 0.336 | −0.001 |

Diffusivity κ/C and effusivity √(κC) of S321, from the mean conductivity and the harmonic heat capacity
| T (K) | κ (W/(m K)) | C (MJ/(m³ K)) | Diffusivity (mm²/s) | Effusivity (W √s/(m² K)) |
| --- | --- | --- | --- | --- |
| 100 | 0.336 | 1.08 | 0.310 | 600 |
| 300 | 0.349 | 1.62 | 0.216 | 750 |
| 600 | 0.370 | 1.84 | 0.201 | 820 |

The modes of S321 at 300 K, with medians weighted by the heat carried as particles
| Median frequency (THz) | Speed (km/s) | Lifetime (ps) | Mean free path (nm) |
| --- | --- | --- | --- |
| 1.3 | 0.69 | 1.2 | 0.89 |

Anharmonicity of S321
| T (K) | Width ÷ frequency, capped at 100%, mean by heat capacity | Heat capacity in overdamped modes | Anharmonic share of the rms force |
| --- | --- | --- | --- |
| 100 | 3.9% | 0.0% | 23% |
| 300 | 9.5% | 0.0% | 46% |
| 600 | 17.1% | 0.3% | 60% |

Limits and warnings
The bar is the mean's alone, and covers the mesh and the range of the third-order constants, but those constants weren't tested against DFT for S321. It doesn't cover the harmonic supercell's size, four-phonon scattering, the shift of frequencies with temperature or defects, which may matter more.
In S321 the modes' widths at 300 K average 9% of their frequencies, counting none as over 100%, and modes wider than their frequency hold 0.0% of the heat capacity. The theory takes the widths to be small, so the value is far rougher than its bar.
With the force constants interpolated between the supercell's own wave vectors, S321 has imaginary modes down to 0.06i THz, which are left out of any sum that meets them. At q = (0, 0, 1/2) in the conventional cell's reciprocal axes, interpolation gives 0.06i THz, and a supercell that holds that wave vector gives 0.28 THz. So that mode is an artefact of the interpolation.
In S321 46% of the rms force at 300 K isn't harmonic, so its values at that temperature and above are rough.
No separate long-range electric term is added to the phonons, so the splitting of longitudinal from transverse optical modes is missing at Γ and rough near it.
The values are for a perfect crystal, and assume that the phase survives at each temperature.

Wall time and hardware
The test of anharmonicity, the third-order constants and phono3py's three runs, in the learned potential, for S321 (48 atoms in the cell): 1,282 s on one H100 and 20 CPU cores, both shared with up to five other calculations.






Further known sources of error: the Lorentzian lines, which overstate the terms between branches.